# Molecular dynamics: survival, melting and thermal motion: Os5Pd3, polymorph S5

Os5Pd3 is treated as an alloy, with no charges.

Heating polymorph S5 at 20 K/ps and zero pressure in the learned potential (480 atoms, classical nuclei, and no surface, so a crystal superheats); ± is the standard error over runs, or half the step between readings if larger; sliding layers or chains would also count as lost order and as flow
run   mean order stays under 0.25 (K)  all atoms flow (K)  run ended (K)
1     3660                             3660                3819, the run's limit
2     3024                             3620                3780, flowing
3     3819                             3620                3819, the run's limit
mean  3501 ± 243                       3634 ± 20

The melt less the crystal, both at 2630 K; ± is from five blocks of 8 ps in all, doubled for their correlation, and leaves out slower swings of the melt, which may not have settled in so short a run
enthalpy, the heat of melting (meV/atom)  396 ± 29
change of volume (Å³/atom)                0.92 ± 0.14

A slab of the crystal beside its melt, which began as a third of the box, 40 ps at each temperature after 4 ps of settling; the rise is between the run's first and last 6 ps, so it misses what melted sooner and can be small where the slab has gone; ± is from the enthalpy's scatter, allowing for its correlation; only growth shows that a run is below the melting point, since a slab can stand this long above it
T (K)  enthalpy's rise (% of the heat of melting)  slab's atoms still in place, steadiest element (%)  melt on the lattice (%)
2090   -15 ± 2                                     100                                                 4 to 1
2360   -3 ± 2                                      24                                                  4 to 2
2620   -1 ± 2                                      100                                                 5 to 3
2880   4 ± 3                                       0                                                   5 to 6
3140   9 ± 3                                       0                                                   5 to 5
3400   5 ± 3                                       0                                                   6 to 6

Fixed temperatures, 50 ps each; ± is from five blocks; the enthalpy is from the crystal at rest; order is 1 at rest, and falls to 0 in a liquid but also where whole layers slide or groups turn; moves are over the last 40 ps, after settling; relaxed is the last frame at 0 K against the start
T set (K)  found (K)  enthalpy (meV/atom)  V (Å³/atom)     mean order  elements' order  atoms beyond 2 Å, 6 Å (%)  relaxed (meV/atom)
300        299        77.9 ± 0.4           14.326 ± 0.001  0.99        0.98 to 0.99     0, 0                       0.0
900        902        239.0 ± 2.2          14.531 ± 0.003  0.96        0.94 to 0.97     0, 0                       0.0
1475       1446       390.0 ± 2.4          14.726 ± 0.002  0.92        0.88 to 0.94     0, 0                       0.0
2050       2025       559.4 ± 5.9          14.975 ± 0.008  0.69        0.49 to 0.82     0, 0                       0.2
2650       2627       838.3 ± 8.9          15.792 ± 0.027  0.42        0.03 to 0.65     37, 30                     -0.9

Straight lines through the runs set at 300, 900, 1475 and 2050 K, against the temperatures found
volume expansion (10⁻⁶/K)  26 ± 1
heat capacity (k/atom)     3.24 ± 0.05

Motion with no defects put in: the thermal factor B at 300 K, which is 8π² times an atom's variance along one direction, among those that kept to one site; and the moves from start to end of 40 ps at 2650 K; D is an upper limit where under two atoms went 6 Å
element  B (Å²)       atoms in B  atoms beyond 2 Å  beyond 6 Å  D (cm²/s)
Pd       0.37 ± 0.01  180         179 of 180        142         5.79e-5 ± 2.96e-6
Os       0.15 ± 0.01  300         0 of 300          0           not resolved

Wall time and hardware
Molecular dynamics (heating, beside the melt, fixed temperatures) in the learned potential, 480 to 1440 atoms, 376034 configurations: 2871 s on one NVIDIA H100 shared with up to 1 other run
